# Carrier masses: K2NaCa6Ta6Tl2CuO24, polymorph F2

The nominal charges in K2NaCa6Ta6Tl2CuO24 are K +1, Na +1, Ca +2, Ta +5, Tl +1, Cu +1 and O -2.

Band edges (VASP, r²SCAN without spin–orbit coupling; interpolated by BoltzTraP2)
| State | Share that it stands for at 300 K | k-points | Valence top (eV) | Conduction bottom (eV) | Gap (eV) | Fit's miss at held-out points (meV) |
| --- | --- | --- | --- | --- | --- | --- |
| F2-1 | 1.00 | 442 | 3.342 | 5.505 | 2.163 | 0.1 |

Effective masses at 300 K and a net doping of 10¹⁷ per cm³, in mₑ (BoltzTraP2; the conductivity mass is the harmonic mean of three perpendicular axes; k and [u v w], a lattice direction within 8°, refer to the cell that was run, which may be oblique and unlike the conventional one, and directions in round brackets are Cartesian in its frame; ± is the largest change with a tenth of the k-points left out)
| State | Carriers | Edge's character in the run that relaxed the cell | Edge at k | Valleys there, with spin | Band's width (eV) | Conductivity mass | Lightest | Heaviest | Density-of-states mass |
| --- | --- | --- | --- | --- | --- | --- | --- | --- | --- |
| F2-1 | holes | Cu d 45%, O p 24%, Tl s 18% | (0.5, 0.5, 0.5) | 2 | 0.38 | 4.23 ± 0.01 | 1.7 along [1 0 0] | 24 along [1 2 2] | 4.5 |
| F2-1 | electrons | Tl p 43%, O p 19%, Cu d 14%, Ta d 10% | (0, 0, 0) | 2 | 1.48 | 0.846 ± 0.001 | 0.29 along [1 0 0] | over 30 along [1 2 2] | 2.7 |

The undoped crystal, with the gap for atoms at rest widened by 1.29 eV, as the dielectric-dependent hybrid of r²SCAN widens it
| State | T (K) | Gap (eV) | N_c (per cm³) | N_v (per cm³) | Carriers of each kind (per cm³) |
| --- | --- | --- | --- | --- | --- |
| F2-1 | 300 | 3.45 | 1.1×10²⁰ | 2.4×10²⁰ | 1.6×10⁻⁹ |
| F2-1 | 600 | 3.45 | 2.3×10²⁰ | 5.2×10²⁰ | 1.1×10⁶ |
| F2-1 | 900 | 3.45 | 3.2×10²⁰ | 7.7×10²⁰ | 1.1×10¹¹ |

No mobility from the Boltzmann equation
For holes: The holes' conductivity mass is over 3 electron masses, so they would go only about an atomic spacing between collisions, and band transport doesn't describe them.
For electrons: It would need the static permittivity and the elastic constants of this cell from DFT.

Wall time and hardware
VASP, r²SCAN, the density and the bands at 442 k-points, with their fit; 42 atoms; 11709 s on 16 CPUs (AMD EPYC)
BoltzTraP2, four fits of the bands with their transport sums; 42 atoms; 11 s on 4 CPUs (Intel Xeon @ 2.80GHz)
BoltzTraP2, one fit with the sums for the Hall factor; 42 atoms; 4 s on 16 CPUs (Intel Xeon @ 2.80GHz)
